# Tests for magnetic moments: K4TaNbVSbO12

The nominal charges in K4TaNbVSbO12 are K +1, Ta +5, Nb +5, V +5, Sb +5 and O -2.

Our DFT code, spin-polarised r²SCAN, polymorph F2 (state F2-1), seeded moments: parallel (some lines and columns)
Crystal: 40 atoms, lattice volume = 531.817 Å³
Starting moments: Σ|m| = 40 μB on 40 of 40 sites
SCF iter   1: F=-73855.702689 eV  dr2=3.27e1  M=0.000 μB ∫|m|=5.642 μB
SCF iter   2: F=-73865.002433 eV  dr2=1.35e1  M=0.000 μB ∫|m|=4.168 μB
SCF iter  12: F=-73869.979119 eV  dr2=3.22e-5  M=0.000 μB ∫|m|=0.043 μB
SCF iter  23: F=-73869.979213 eV  dr2=1.52e-11  M=0.000 μB ∫|m|=0.000 μB
SCF converged after 23 iterations
Magnetization: 0.0000 μB (162.0000 up, 162.0000 down)
Absolute magnetization: 0.0001 μB (∫|ρ↑−ρ↓|, with the PAW one-centre terms)
E sigma→0 (E₀):  -73869.979213 eV

Our DFT code, spin-polarised r²SCAN, polymorph F2 (state F2-1), seeded moments: opposed 1 (some lines and columns)
Crystal: 40 atoms, lattice volume = 531.817 Å³
Starting moments: Σ|m| = 40 μB on 40 of 40 sites
SCF iter   1: F=-73854.524746 eV  dr2=3.25e1  M=0.000 μB ∫|m|=8.034 μB
SCF iter   2: F=-73864.170720 eV  dr2=1.36e1  M=0.000 μB ∫|m|=6.410 μB
SCF iter  13: F=-73869.979085 eV  dr2=2.00e-5  M=0.000 μB ∫|m|=0.053 μB
SCF iter  24: F=-73869.979213 eV  dr2=1.50e-11  M=0.000 μB ∫|m|=0.000 μB
SCF converged after 24 iterations
Magnetization: 0.0000 μB (162.0000 up, 162.0000 down)
Absolute magnetization: 0.0000 μB (∫|ρ↑−ρ↓|, with the PAW one-centre terms)
E sigma→0 (E₀):  -73869.979213 eV

Our DFT code, spin-polarised r²SCAN, polymorph F2 (state F2-1), seeded moments: opposed 2 (some lines and columns)
Crystal: 40 atoms, lattice volume = 531.817 Å³
Starting moments: Σ|m| = 40 μB on 40 of 40 sites
SCF iter   1: F=-73854.628976 eV  dr2=3.25e1  M=0.000 μB ∫|m|=7.210 μB
SCF iter   2: F=-73864.263727 eV  dr2=1.35e1  M=0.000 μB ∫|m|=5.699 μB
SCF iter  12: F=-73869.978881 eV  dr2=8.74e-5  M=0.000 μB ∫|m|=0.066 μB
SCF iter  23: F=-73869.979213 eV  dr2=3.46e-11  M=0.000 μB ∫|m|=0.000 μB
SCF converged after 23 iterations
Magnetization: 0.0000 μB (162.0000 up, 162.0000 down)
Absolute magnetization: 0.0000 μB (∫|ρ↑−ρ↓|, with the PAW one-centre terms)
E sigma→0 (E₀):  -73869.979213 eV

Our DFT code, spin-polarised r²SCAN, polymorph F3 (state F3-1), seeded moments: parallel (some lines and columns)
Crystal: 60 atoms, lattice volume = 796.319 Å³
Starting moments: Σ|m| = 60 μB on 60 of 60 sites
SCF iter   1: F=-110693.807696 eV  dr2=1.42e2  M=5.868 μB ∫|m|=12.295 μB
SCF iter   2: F=-110784.073606 eV  dr2=3.89e1  M=0.000 μB ∫|m|=6.409 μB
SCF iter  13: F=-110804.991626 eV  dr2=3.50e-5  M=0.000 μB ∫|m|=0.048 μB
SCF iter  24: F=-110804.991710 eV  dr2=4.07e-11  M=0.000 μB ∫|m|=0.000 μB
SCF converged after 24 iterations
Magnetization: 0.0000 μB (243.0000 up, 243.0000 down)
Absolute magnetization: 0.0001 μB (∫|ρ↑−ρ↓|, with the PAW one-centre terms)
E sigma→0 (E₀):  -110804.991710 eV

Our DFT code, spin-polarised r²SCAN, polymorph F3 (state F3-1), seeded moments: opposed 1 (some lines and columns)
Crystal: 60 atoms, lattice volume = 796.319 Å³
Starting moments: Σ|m| = 60 μB on 60 of 60 sites
SCF iter   1: F=-110758.049061 eV  dr2=7.46e1  M=-0.737 μB ∫|m|=12.427 μB
SCF iter   2: F=-110789.835729 eV  dr2=3.10e1  M=0.000 μB ∫|m|=9.084 μB
SCF iter  13: F=-110804.991509 eV  dr2=9.33e-5  M=0.000 μB ∫|m|=0.070 μB
SCF iter  24: F=-110804.991710 eV  dr2=2.97e-11  M=0.000 μB ∫|m|=0.000 μB
SCF converged after 24 iterations
Magnetization: 0.0000 μB (243.0000 up, 243.0000 down)
Absolute magnetization: 0.0001 μB (∫|ρ↑−ρ↓|, with the PAW one-centre terms)
E sigma→0 (E₀):  -110804.991710 eV

Our DFT code, spin-polarised r²SCAN, polymorph F3 (state F3-1), seeded moments: opposed 2 (some lines and columns)
Crystal: 60 atoms, lattice volume = 796.319 Å³
Starting moments: Σ|m| = 60 μB on 60 of 60 sites
SCF iter   1: F=-110753.941994 eV  dr2=7.89e1  M=-1.132 μB ∫|m|=12.266 μB
SCF iter   2: F=-110792.266047 eV  dr2=2.64e1  M=0.000 μB ∫|m|=8.674 μB
SCF iter  13: F=-110804.991557 eV  dr2=5.73e-5  M=0.000 μB ∫|m|=0.062 μB
SCF iter  24: F=-110804.991710 eV  dr2=1.69e-11  M=0.000 μB ∫|m|=0.000 μB
SCF converged after 24 iterations
Magnetization: 0.0000 μB (243.0000 up, 243.0000 down)
Absolute magnetization: 0.0001 μB (∫|ρ↑−ρ↓|, with the PAW one-centre terms)
E sigma→0 (E₀):  -110804.991710 eV
